# Phonons of Li2O in DFT: Li5H2NO2

Calculated with VASP (r²SCAN+rVV10) and phonopy.

## The displacements

| Run | Atom | Displacement (Å) | Energy above the undisplaced cell (meV) | Restoring force over displacement (eV/Å²) | Electronic steps |
| --- | --- | --- | --- | --- | --- |
| 1 | Li 1 | 0.0000 0.0141 0.0141 | 1.45 | 6.264 | 13 |
| 2 | O 55 | 0.0000 0.0141 0.0141 | 1.91 | 9.584 | 13 |
| 3 | Li 1 | 0.0000 −0.0141 −0.0141 | 1.45 | 6.271 | 13 |
| 4 | O 55 | 0.0000 −0.0141 −0.0141 | 1.91 | 9.583 | 13 |

## The run that the report quotes

```
DAV:   7    -0.536921764058E+03   -0.15658E-05   -0.57844E-05   632   0.245E-02    0.156E-02
DAV:   8    -0.536921669735E+03    0.94323E-04   -0.46728E-06   432   0.112E-02    0.428E-03
DAV:   9    -0.536921679927E+03   -0.10192E-04   -0.96799E-07   344   0.657E-03    0.297E-03
DAV:  10    -0.536921687604E+03   -0.76771E-05   -0.41386E-07   320   0.345E-03    0.220E-03
DAV:  11    -0.536921693531E+03   -0.59270E-05   -0.16241E-07   320   0.304E-03    0.188E-03
DAV:  12    -0.536921699683E+03   -0.61516E-05   -0.10262E-07   320   0.131E-03    0.194E-03
DAV:  13    -0.536921699779E+03   -0.96381E-07   -0.38773E-08   320   0.150E-03
   1 F= -.53692170E+03 E0= -.53692170E+03  d E =-.231106E-26
```

```
  FREE ENERGIE OF THE ION-ELECTRON SYSTEM (eV)
  ---------------------------------------------------
  free  energy   TOTEN  =      -536.92169978 eV

  energy  without entropy=     -536.92169978  energy(sigma->0) =     -536.92169978
 POSITION                                       TOTAL-FORCE (eV/Angst)
 -----------------------------------------------------------------------------------
      3.42949      3.42949      3.42949        -0.000055     -0.000356     -0.000356
      3.42949      5.71582      5.71582         0.006059      0.001509      0.001509
      3.42949      8.00215      8.00215        -0.001193     -0.001602     -0.001602
      5.71582      3.42949      5.71582         0.001689      0.000640      0.003834
      5.71582      5.71582      8.00215        -0.003132     -0.004167      0.002044
      5.71582      8.00215     10.28848         0.001306      0.000842     -0.004132
      8.00215      3.42949      8.00215        -0.003894     -0.002958     -0.001829
      8.00215      5.71582     10.28848         0.000878      0.001351     -0.007791
      8.00215      8.00215     12.57481         0.005005      0.019781      0.009613
      5.71582      5.71582      3.42949         0.001689      0.003834      0.000640
      5.71582      8.00215      5.71582        -0.003132      0.002044     -0.004167
      5.71582     10.28848      8.00215         0.001306     -0.004132      0.000842
      8.00215      5.71582      5.71582         0.002251     -0.003293     -0.003293
      8.00215      8.00215      8.00215         0.004035      0.002958      0.002958
      8.00215     10.28848     10.28848         0.007159     -0.000035     -0.000035
     10.28848      5.71582      8.00215        -0.002429      0.003699      0.000596
     10.28848      8.00215     10.28848         0.002247      0.007000     -0.002380
     10.28848     10.28848     12.57481        -0.002290     -0.002229     -0.007141
      8.00215      8.00215      3.42949        -0.003894     -0.001829     -0.002958
      8.00215     10.28848      5.71582         0.000878     -0.007791      0.001351
      8.00215     12.57481      8.00215         0.005005      0.009613      0.019781
     10.28848      8.00215      5.71582        -0.002429      0.000596      0.003699
     10.28848     10.28848      8.00215         0.002247     -0.002380      0.007000
     10.28848     12.57481     10.28848        -0.002290     -0.007141     -0.002229
     12.57481      8.00215      8.00215        -0.007068      0.021485      0.021485
     12.57481     10.28848     10.28848        -0.007133     -0.004579     -0.004579
     12.57481     12.57481     12.57481        -0.005947      0.008908      0.008908
      1.14316      1.14316      1.14316         0.007068      0.021485      0.021485
      1.14316      3.42949      3.42949         0.007133     -0.004579     -0.004579
      1.14316      5.71582      5.71582         0.005947      0.008908      0.008908
      3.42949      1.14316      3.42949        -0.002247      0.007000     -0.002380
      3.42949      3.42949      5.71582         0.002290     -0.002229     -0.007141
      3.42949      5.71582      8.00215         0.002429      0.003699      0.000596
      5.71582      1.14316      5.71582        -0.005005      0.019781      0.009613
      5.71582      3.42949      8.00215         0.003894     -0.002958     -0.001829
      5.71582      5.71582     10.28848        -0.000878      0.001351     -0.007791
      3.42949      3.42949      1.14316        -0.002247     -0.002380      0.007000
      3.42949      5.71582      3.42949         0.002290     -0.007141     -0.002229
      3.42949      8.00215      5.71582         0.002429      0.000596      0.003699
      5.71582      3.42949      3.42949        -0.007159     -0.000035     -0.000035
      5.71582      5.71582      5.71582        -0.002251     -0.003293     -0.003293
      5.71582      8.00215      8.00215        -0.004035      0.002958      0.002958
      8.00215      3.42949      5.71582        -0.001689      0.000640      0.003834
      8.00215      5.71582      8.00215         0.003132     -0.004167      0.002044
      8.00215      8.00215     10.28848        -0.001306      0.000842     -0.004132
      5.71582      5.71582      1.14316        -0.005005      0.009613      0.019781
      5.71582      8.00215      3.42949         0.003894     -0.001829     -0.002958
      5.71582     10.28848      5.71582        -0.000878     -0.007791      0.001351
      8.00215      5.71582      3.42949        -0.001689      0.003834      0.000640
      8.00215      8.00215      5.71582         0.003132      0.002044     -0.004167
      8.00215     10.28848      8.00215        -0.001306     -0.004132      0.000842
     10.28848      5.71582      5.71582        -0.006059      0.001509      0.001509
     10.28848      8.00215      8.00215         0.001193     -0.001602     -0.001602
     10.28848     10.28848     10.28848         0.000055     -0.000356     -0.000356
      0.00000      0.01414      0.01414        -0.000000     -0.135532     -0.135532
      0.00000      2.28633      2.28633        -0.000000      0.021226      0.021226
      0.00000      4.57266      4.57266        -0.000000      0.017497      0.017497
      2.28633      0.00000      2.28633         0.013922     -0.004670      0.008874
      2.28633      2.28633      4.57266        -0.000814      0.001311      0.003011
      2.28633      4.57266      6.85899        -0.010440      0.005516     -0.004616
      4.57266      0.00000      4.57266         0.010440     -0.004616      0.005516
      4.57266      2.28633      6.85899        -0.013922      0.008874     -0.004670
      4.57266      4.57266      9.14532         0.000814      0.003011      0.001311
      2.28633      2.28633      0.00000         0.013922      0.008874     -0.004670
      2.28633      4.57266      2.28633        -0.000814      0.003011      0.001311
      2.28633      6.85899      4.57266        -0.010440     -0.004616      0.005516
      4.57266      2.28633      2.28633         0.002701     -0.000535     -0.000535
      4.57266      4.57266      4.57266        -0.001001      0.001152      0.001152
      4.57266      6.85899      6.85899         0.002253     -0.000854     -0.000854
      6.85899      2.28633      4.57266        -0.000000     -0.003310     -0.006656
      6.85899      4.57266      6.85899        -0.000000      0.005564     -0.000878
      6.85899      6.85899      9.14532        -0.000000     -0.000834      0.001014
      4.57266      4.57266      0.00000         0.010440      0.005516     -0.004616
      4.57266      6.85899      2.28633        -0.013922     -0.004670      0.008874
      4.57266      9.14532      4.57266         0.000814      0.001311      0.003011
      6.85899      4.57266      2.28633        -0.000000     -0.006656     -0.003310
      6.85899      6.85899      4.57266        -0.000000     -0.000878      0.005564
      6.85899      9.14532      6.85899        -0.000000      0.001014     -0.000834
      9.14532      4.57266      4.57266         0.001001      0.001152      0.001152
      9.14532      6.85899      6.85899        -0.002253     -0.000854     -0.000854
      9.14532      9.14532      9.14532        -0.002701     -0.000535     -0.000535
 -----------------------------------------------------------------------------------
    total drift:                               -0.000001      0.005041      0.005042
```

## Frequencies at the wave vectors that the supercell holds, in THz

(0.000, −0.333, 0.000): 7.19 7.19 10.61 14.16 14.16 15.48 15.48 16.62 19.97

(−0.333, 0.000, −0.333): 7.27 7.27 10.69 12.52 12.65 12.65 17.81 17.81 22.41

(0.333, 0.333, −0.333): 8.11 10.50 11.32 12.14 13.09 13.49 16.82 18.36 20.46

Further known sources of error: the cutoff or the Fourier grid; the mesh of k-points or wave vectors.
